# Tests for magnetic moments: MgGa2Ge20

MgGa2Ge20 is treated as an alloy, with no charges.

Our DFT code, spin-polarised r²SCAN, polymorph F2 (state F2-1), seeded moments: parallel (some lines and columns)
Crystal: 46 atoms, lattice volume = 1025.825 Å³
Starting moments: Σ|m| = 46 μB on 46 of 46 sites
SCF iter   1: F=-191125.861610 eV  dr2=1.36e1  M=0.726 μB ∫|m|=1.485 μB
SCF iter   2: F=-191129.073149 eV  dr2=6.53e0  M=0.461 μB ∫|m|=1.045 μB
SCF iter   8: F=-191129.995905 eV  dr2=1.13e-3  M=0.073 μB ∫|m|=0.205 μB
SCF iter  15: F=-191130.001388 eV  dr2=7.95e-9  M=-0.000 μB ∫|m|=0.000 μB
SCF converged after 15 iterations
Magnetization: -0.0000 μB (316.0000 up, 316.0000 down)
Absolute magnetization: 0.0003 μB (∫|ρ↑−ρ↓|, with the PAW one-centre terms)
E sigma→0 (E₀):  -191129.995231 eV

Our DFT code, spin-polarised r²SCAN, polymorph F2 (state F2-1), seeded moments: opposed 1 (some lines and columns)
Crystal: 46 atoms, lattice volume = 1025.825 Å³
Starting moments: Σ|m| = 46 μB on 46 of 46 sites
SCF iter   1: F=-191125.613027 eV  dr2=1.36e1  M=-0.104 μB ∫|m|=3.871 μB
SCF iter   2: F=-191128.843954 eV  dr2=6.61e0  M=-0.047 μB ∫|m|=3.473 μB
SCF iter   9: F=-191129.985580 eV  dr2=1.24e-4  M=-0.021 μB ∫|m|=0.873 μB
SCF iter  17: F=-191130.001388 eV  dr2=5.40e-10  M=0.000 μB ∫|m|=0.000 μB
SCF converged after 17 iterations
Magnetization: 0.0000 μB (316.0000 up, 316.0000 down)
Absolute magnetization: 0.0002 μB (∫|ρ↑−ρ↓|, with the PAW one-centre terms)
E sigma→0 (E₀):  -191129.995231 eV

Our DFT code, spin-polarised r²SCAN, polymorph F2 (state F2-1), seeded moments: opposed 2 (some lines and columns)
Crystal: 46 atoms, lattice volume = 1025.825 Å³
Starting moments: Σ|m| = 46 μB on 46 of 46 sites
SCF iter   1: F=-191125.497325 eV  dr2=1.38e1  M=-0.122 μB ∫|m|=3.291 μB
SCF iter   2: F=-191128.934247 eV  dr2=6.54e0  M=-0.032 μB ∫|m|=2.883 μB
SCF iter   9: F=-191129.989374 eV  dr2=1.77e-4  M=-0.012 μB ∫|m|=0.671 μB
SCF iter  17: F=-191130.001388 eV  dr2=8.18e-10  M=0.000 μB ∫|m|=0.000 μB
SCF converged after 17 iterations
Magnetization: 0.0000 μB (316.0000 up, 316.0000 down)
Absolute magnetization: 0.0002 μB (∫|ρ↑−ρ↓|, with the PAW one-centre terms)
E sigma→0 (E₀):  -191129.995231 eV

Fixed total moments in r²SCAN, polymorph F2 (state F2-1)
M (μB a cell)  E (eV)         above M = 0 (meV a cell)
1.15           -191129.73998  255.26
2.3            -191129.16809  827.14
4.6            -191127.46946  2525.78
9.2            -191122.83662  7158.61
18.4           -191110.65079  19344.44

Our DFT code, spin-polarised r²SCAN, polymorph F3 (state F3-5), seeded moments: parallel (some lines and columns)
Crystal: 46 atoms, lattice volume = 1028.384 Å³
Starting moments: Σ|m| = 46 μB on 46 of 46 sites
SCF iter   1: F=-191123.483722 eV  dr2=1.57e1  M=0.699 μB ∫|m|=1.460 μB
SCF iter   2: F=-191128.066562 eV  dr2=7.23e0  M=0.501 μB ∫|m|=1.058 μB
SCF iter  10: F=-191129.626530 eV  dr2=1.08e-3  M=-0.003 μB ∫|m|=0.036 μB
SCF iter  18: F=-191129.627713 eV  dr2=5.28e-10  M=0.000 μB ∫|m|=0.000 μB
SCF converged after 18 iterations
Magnetization: 0.0000 μB (316.0000 up, 316.0000 down)
Absolute magnetization: 0.0002 μB (∫|ρ↑−ρ↓|, with the PAW one-centre terms)
E sigma→0 (E₀):  -191129.621229 eV

Our DFT code, spin-polarised r²SCAN, polymorph F3 (state F3-5), seeded moments: opposed 1 (some lines and columns)
Crystal: 46 atoms, lattice volume = 1028.384 Å³
Starting moments: Σ|m| = 46 μB on 46 of 46 sites
SCF iter   1: F=-191123.411431 eV  dr2=1.56e1  M=0.041 μB ∫|m|=3.744 μB
SCF iter   2: F=-191127.846596 eV  dr2=7.32e0  M=0.007 μB ∫|m|=3.349 μB
SCF iter   9: F=-191129.612741 eV  dr2=1.26e-4  M=0.010 μB ∫|m|=0.830 μB
SCF iter  17: F=-191129.627713 eV  dr2=3.77e-10  M=-0.000 μB ∫|m|=0.000 μB
SCF converged after 17 iterations
Magnetization: -0.0000 μB (316.0000 up, 316.0000 down)
Absolute magnetization: 0.0002 μB (∫|ρ↑−ρ↓|, with the PAW one-centre terms)
E sigma→0 (E₀):  -191129.621229 eV

Our DFT code, spin-polarised r²SCAN, polymorph F3 (state F3-5), seeded moments: opposed 2 (some lines and columns)
Crystal: 46 atoms, lattice volume = 1028.384 Å³
Starting moments: Σ|m| = 46 μB on 46 of 46 sites
SCF iter   1: F=-191123.098710 eV  dr2=1.59e1  M=0.056 μB ∫|m|=3.191 μB
SCF iter   2: F=-191127.801558 eV  dr2=7.43e0  M=0.029 μB ∫|m|=2.766 μB
SCF iter   9: F=-191129.616388 eV  dr2=9.13e-5  M=0.015 μB ∫|m|=0.639 μB
SCF iter  17: F=-191129.627713 eV  dr2=2.99e-10  M=-0.000 μB ∫|m|=0.000 μB
SCF converged after 17 iterations
Magnetization: -0.0000 μB (316.0000 up, 316.0000 down)
Absolute magnetization: 0.0002 μB (∫|ρ↑−ρ↓|, with the PAW one-centre terms)
E sigma→0 (E₀):  -191129.621229 eV

Fixed total moments in r²SCAN, polymorph F3 (state F3-5)
M (μB a cell)  E (eV)         above M = 0 (meV a cell)
1.15           -191129.41215  209.08
2.3            -191128.86334  757.89
4.6            -191127.21494  2406.29
9.2            -191122.8481   6773.13
18.4           -191110.68708  18934.15
